# A shear to the peak of the stress for F1-1: Na2Li3In2Cu3Ag2Sn4S2O12

Its self-consistent runs, the preliminary ones and those for corrections included. Energies and band edges depend on the cutoff and k-points, and different programs and functionals share no zero. A gap that is reported also takes in k-points off these meshes
| Program | Functional | Cutoff (eV) | Cell | Å³/atom | k-points | Energy (eV) | Band edges on its mesh (eV) | Pressure (GPa) | Largest force (eV/Å) |
| --- | --- | --- | --- | --- | --- | --- | --- | --- | --- |
| Our DFT code | r2scan+rvv10 | 500 | Na2Li3Ag2Cu3In2Sn4O12S2 | 14.077 | 26 | −82693.80006 | 9.1704 9.8615 | 0.001 | 0.0027 |
| Our DFT code | r2scan+rvv10 | 500 | Na2Li3Ag2Cu3In2Sn4O12S2 | 14.077 | 52 | −82693.79966 | 9.1705 9.8615 | 0.001 | 0.0032 |
| Our DFT code | r2scan+rvv10 | 500 | Na2Li3Ag2Cu3In2Sn4O12S2 | 14.077 | 50 | −82693.80015 | 9.1703 9.9007 | 0.001 | 0.0027 |
| Our DFT code | r2scan+rvv10 | 500 | Na2Li3Ag2Cu3In2Sn4O12S2 | 14.077 | 43 | −82693.79492 | 9.1712 9.9230 | 0.027 | 0.0012 |
| Our DFT code | r2scan+rvv10 | 500 | Na2Li3Ag2Cu3In2Sn4O12S2 | 14.218 | 43 | −82693.77508 | 9.0513 9.7676 | −0.830 | 0.0019 |
| Our DFT code | r2scan+rvv10 | 500 | Na2Li3Ag2Cu3In2Sn4O12S2 | 14.218 | 43 | −82693.77354 | 9.0068 9.7734 | −0.830 | 0.0022 |
| Our DFT code | r2scan+rvv10 | 500 | Na2Li3Ag2Cu3In2Sn4O12S2 | 14.218 | 43 | −82693.78185 | 9.0247 9.7531 | −0.577 | 0.0010 |
| Our DFT code | r2scan+rvv10 | 500 | Na2Li3Ag2Cu3In2Sn4O12S2 | 14.077 | 43 | −82693.78949 | 9.1670 9.9243 | 0.045 | 0.0006 |
| Our DFT code | r2scan+rvv10 | 500 | Na2Li3Ag2Cu3In2Sn4O12S2 | 14.077 | 43 | −82693.79230 | 9.1829 9.9220 | 0.007 | 0.0023 |
| Our DFT code | r2scan+rvv10 | 500 | Na2Li3Ag2Cu3In2Sn4O12S2 | 14.084 | 43 | −82693.79501 | 9.1658 9.9143 | −0.000 | 0.0006 |
| Our DFT code | r2scan+rvv10 | 500 | Na2Li3Ag2Cu3In2Sn4O12S2 | 14.105 | 43 | −82693.71937 | 9.1516 9.8599 | 0.009 | 0.0022 |
| Our DFT code | r2scan+rvv10 | 500 | Na2Li3Ag2Cu3In2Sn4O12S2 | 14.108 | 43 | −82693.71935 | 9.1455 9.8564 | 0.003 | 0.0017 |
| Our DFT code | r2scan+rvv10 | 500 | Na2Li3Ag2Cu3In2Sn4O12S2 | 14.140 | 43 | −82693.48258 | 9.1157 9.7681 | 0.067 | 0.0014 |
| Our DFT code | r2scan+rvv10 | 500 | Na2Li3Ag2Cu3In2Sn4O12S2 | 14.159 | 43 | −82693.48252 | 9.0896 9.7454 | 0.004 | 0.0008 |
| Our DFT code | r2scan+rvv10 | 500 | Na2Li3Ag2Cu3In2Sn4O12S2 | 14.210 | 43 | −82693.11378 | 9.0546 9.6154 | 0.055 | 0.0013 |
| Our DFT code | r2scan+rvv10 | 500 | Na2Li3Ag2Cu3In2Sn4O12S2 | 14.231 | 43 | −82693.11271 | 9.0280 9.5882 | 0.012 | 0.0011 |
| Our DFT code | r2scan+rvv10 | 500 | Na2Li3Ag2Cu3In2Sn4O12S2 | 14.236 | 43 | −82693.11224 | 9.0221 9.5815 | 0.001 | 0.0024 |
| Our DFT code | r2scan+rvv10 | 500 | Na2Li3Ag2Cu3In2Sn4O12S2 | 14.313 | 43 | −82692.66317 | 8.9529 9.3654 | 0.054 | 0.0099 |
| Our DFT code | r2scan+rvv10 | 500 | Na2Li3Ag2Cu3In2Sn4O12S2 | 14.347 | 43 | −82692.66097 | 8.9190 9.3114 | −0.007 | 0.0060 |
| Our DFT code | r2scan+rvv10 | 500 | Na2Li3Ag2Cu3In2Sn4O12S2 | 14.456 | 43 | −82692.20591 | 8.7713 9.0258 | 0.132 | 0.0083 |
| Our DFT code | r2scan+rvv10 | 500 | Na2Li3Ag2Cu3In2Sn4O12S2 | 14.479 | 43 | −82692.26261 | 8.7110 9.0252 | 0.160 | 0.0054 |
| Our DFT code | r2scan+rvv10 | 500 | Na2Li3Ag2Cu3In2Sn4O12S2 | 14.511 | 43 | −82692.32620 | 8.6675 9.0172 | 0.140 | 0.0088 |
| Our DFT code | r2scan+rvv10 | 500 | Na2Li3Ag2Cu3In2Sn4O12S2 | 14.553 | 43 | −82692.38166 | 8.6117 8.9978 | 0.034 | 0.0108 |
| Our DFT code | r2scan+rvv10 | 500 | Na2Li3Ag2Cu3In2Sn4O12S2 | 14.580 | 43 | −82692.42742 | 8.5462 9.0092 | −0.103 | 0.0101 |
| Our DFT code | r2scan+rvv10 | 500 | Na2Li3Ag2Cu3In2Sn4O12S2 | 14.580 | 43 | −82692.51556 | 8.3357 9.1464 | −0.445 | 0.0072 |
| Our DFT code | r2scan+rvv10 | 500 | Na2Li3Ag2Cu3In2Sn4O12S2 | 14.580 | 43 | −82692.60158 | 8.3048 9.1781 | −0.464 | 0.0060 |
| Our DFT code | r2scan+rvv10 | 500 | Na2Li3Ag2Cu3In2Sn4O12S2 | 14.523 | 43 | −82692.66183 | 8.3705 9.2798 | −0.345 | 0.0060 |
| Our DFT code | r2scan+rvv10 | 500 | Na2Li3Ag2Cu3In2Sn4O12S2 | 14.417 | 43 | −82692.68683 | 8.5129 9.4345 | −0.065 | 0.0036 |
| Our DFT code | r2scan+rvv10 | 500 | Na2Li3Ag2Cu3In2Sn4O12S2 | 14.392 | 43 | −82692.68997 | 8.5502 9.4670 | −0.009 | 0.0029 |
| Our DFT code | r2scan+rvv10 | 500 | Na2Li3Ag2Cu3In2Sn4O12S2 | 14.382 | 43 | −82692.69204 | 8.5649 9.4782 | 0.023 | 0.0091 |
| Our DFT code | r2scan+rvv10 | 500 | Na2Li3Ag2Cu3In2Sn4O12S2 | 14.387 | 43 | −82692.69205 | 8.5593 9.4717 | −0.019 | 0.0097 |
| Our DFT code | r2scan+rvv10 | 500 | Na2Li3Ag2Cu3In2Sn4O12S2 | 14.386 | 43 | −82692.69200 | 8.5606 9.4736 | −0.008 | 0.0076 |
| Our DFT code | r2scan+rvv10 | 500 | Na2Li3Ag2Cu3In2Sn4O12S2 | 14.292 | 43 | −82692.89105 | 8.9572 9.4553 | −0.019 | 0.0059 |
| Our DFT code | r2scan+rvv10 | 500 | Na2Li3Ag2Cu3In2Sn4O12S2 | 14.402 | 43 | −82692.42859 | 8.8759 9.1636 | 0.015 | 0.0078 |
| Our DFT code | r2scan+rvv10 | 500 | Na2Li3Ag2Cu3In2Sn4O12S2 | 14.401 | 43 | −82692.42946 | 8.8790 9.1669 | 0.005 | 0.0066 |
| Our DFT code | r2scan+rvv10 | 500 | Na2Li3Ag2Cu3In2Sn4O12S2 | 14.374 | 43 | −82692.54530 | 8.9006 9.2378 | −0.009 | 0.0058 |
| Our DFT code | r2scan+rvv10 | 500 | Na2Li3Ag2Cu3In2Sn4O12S2 | 14.372 | 43 | −82692.54506 | 8.9034 9.2354 | −0.003 | 0.0020 |
| Our DFT code | r2scan+rvv10 | 500 | Na2Li3Ag2Cu3In2Sn4O12S2 | 14.368 | 43 | −82692.54672 | 8.9185 9.2307 | 0.055 | 0.0039 |
| Our DFT code | r2scan+rvv10 | 500 | Na2Li3Ag2Cu3In2Sn4O12S2 | 14.358 | 43 | −82692.55007 | 8.8746 9.2399 | 0.363 | 0.0068 |
| Our DFT code | r2scan+rvv10 | 500 | Na2Li3Ag2Cu3In2Sn4O12S2 | 14.419 | 43 | −82692.56830 | 8.7789 9.1808 | 0.238 | 0.0103 |
| Our DFT code | r2scan+rvv10 | 500 | Na2Li3Ag2Cu3In2Sn4O12S2 | 14.498 | 43 | −82692.58068 | 8.6952 9.1060 | 0.024 | 0.0070 |
| Our DFT code | r2scan+rvv10 | 500 | Na2Li3Ag2Cu3In2Sn4O12S2 | 14.555 | 43 | −82692.58144 | 8.5960 9.0499 | −0.040 | 0.0037 |
| Our DFT code | r2scan+rvv10 | 500 | Na2Li3Ag2Cu3In2Sn4O12S2 | 14.537 | 43 | −82692.58183 | 8.6236 9.0704 | 0.004 | 0.0117 |
| Our DFT code | r2scan+rvv10 | 500 | Na2Li3Ag2Cu3In2Sn4O12S2 | 14.427 | 43 | −82692.31426 | 8.8590 9.0971 | 0.026 | 0.0104 |
| Our DFT code | r2scan+rvv10 | 500 | Na2Li3Ag2Cu3In2Sn4O12S2 | 14.431 | 43 | −82692.31649 | 8.8264 9.0950 | 0.020 | 0.0059 |
| Our DFT code | r2scan+rvv10 | 500 | Na2Li3Ag2Cu3In2Sn4O12S2 | 14.458 | 43 | −82692.35059 | 8.7448 9.0911 | 0.111 | 0.0076 |
| Our DFT code | r2scan+rvv10 | 500 | Na2Li3Ag2Cu3In2Sn4O12S2 | 14.485 | 43 | −82692.37570 | 8.7139 9.0805 | 0.179 | 0.0079 |
| Our DFT code | r2scan+rvv10 | 500 | Na2Li3Ag2Cu3In2Sn4O12S2 | 14.520 | 43 | −82692.40653 | 8.6789 9.0574 | 0.197 | 0.0097 |
| Our DFT code | r2scan+rvv10 | 500 | Na2Li3Ag2Cu3In2Sn4O12S2 | 14.559 | 43 | −82692.44247 | 8.6146 9.0501 | 0.053 | 0.0088 |
| Our DFT code | r2scan+rvv10 | 500 | Na2Li3Ag2Cu3In2Sn4O12S2 | 14.579 | 43 | −82692.51899 | 8.4201 9.1862 | −0.341 | 0.0058 |
| Our DFT code | r2scan+rvv10 | 500 | Na2Li3Ag2Cu3In2Sn4O12S2 | 14.598 | 43 | −82692.59837 | 8.3585 9.1958 | −0.428 | 0.0038 |
| Our DFT code | r2scan+rvv10 | 500 | Na2Li3Ag2Cu3In2Sn4O12S2 | 14.548 | 43 | −82692.67697 | 8.4058 9.2868 | −0.386 | 0.0062 |
| Our DFT code | r2scan+rvv10 | 500 | Na2Li3Ag2Cu3In2Sn4O12S2 | 14.429 | 43 | −82692.72440 | 8.5469 9.4522 | −0.169 | 0.0105 |
| Our DFT code | r2scan+rvv10 | 500 | Na2Li3Ag2Cu3In2Sn4O12S2 | 14.392 | 43 | −82692.73166 | 8.6084 9.5009 | −0.099 | 0.0059 |
| Our DFT code | r2scan+rvv10 | 500 | Na2Li3Ag2Cu3In2Sn4O12S2 | 14.362 | 43 | −82692.73439 | 8.6587 9.5380 | −0.018 | 0.0047 |
| Our DFT code | r2scan+rvv10 | 500 | Na2Li3Ag2Cu3In2Sn4O12S2 | 14.361 | 43 | −82692.73433 | 8.6612 9.5394 | 0.003 | 0.0071 |
